# A comparison of methods: AgB3PbF12 (part 1 of 2)

The nominal charges in AgB3PbF12 are Ag +1, B +3, Pb +2 and F -1.

VASP's OUTCAR for polymorph S1, relaxed in r2SCAN+D3(BJ)
  FREE ENERGIE OF THE ION-ELECTRON SYSTEM (eV)
  ---------------------------------------------------
  free  energy   TOTEN  =      -366.13875945 eV
  energy  without entropy=     -366.13875945  energy(sigma->0) =     -366.13875945
 Edisp (eV)   -1.48615
  in kB      -4.21589    -4.54142    -4.12194     0.00000     0.00000    -0.03233
  external pressure =       -4.29 kB  Pullay stress =        0.00 kB
 VOLUME and BASIS-vectors are now :
 -----------------------------------------------------------------------------
  energy-cutoff  :      600.00
  volume of cell :      435.92
      direct lattice vectors                 reciprocal lattice vectors
     0.000000000 -6.144893284  0.000000000     0.000000000 -0.162736756  0.000000000
    -8.963272710  0.000000000  0.000277228    -0.111568333  0.000000000 -0.062756186
     4.451962199  0.000000000 -7.914725785    -0.000003908  0.000000000 -0.126348963
  length of vectors
     6.144893284  8.963272714  9.080905884     0.162736756  0.128007156  0.126348963

VASP's OUTCAR for polymorph S1, relaxed in r2SCAN+D4
  FREE ENERGIE OF THE ION-ELECTRON SYSTEM (eV)
  ---------------------------------------------------
  free  energy   TOTEN  =      -366.18141782 eV
  energy  without entropy=     -366.18141782  energy(sigma->0) =     -366.18141782
  Edisp (eV):   -1.52502
  in kB      -3.87375    -3.89615    -3.75942     0.00000     0.00000    -0.04031
  external pressure =       -3.84 kB  Pullay stress =        0.00 kB
 VOLUME and BASIS-vectors are now :
 -----------------------------------------------------------------------------
  energy-cutoff  :      600.00
  volume of cell :      438.06
      direct lattice vectors                 reciprocal lattice vectors
     0.000000000 -6.162005908  0.000000000     0.000000000 -0.162284817  0.000000000
    -8.970716315  0.000000000  0.001848534    -0.111486738 -0.000000000 -0.062695632
     4.457046345 -0.000000000 -7.925616835    -0.000026003 -0.000000000 -0.126187768
  length of vectors
     6.162005908  8.970716505  9.092890868     0.162284817  0.127906352  0.126187770

VASP's OUTCAR for polymorph F1, relaxed in r2SCAN+D3(BJ)
  FREE ENERGIE OF THE ION-ELECTRON SYSTEM (eV)
  ---------------------------------------------------
  free  energy   TOTEN  =      -365.92784558 eV
  energy  without entropy=     -365.92784558  energy(sigma->0) =     -365.92784558
 Edisp (eV)   -1.42580
  in kB      -4.17850    -4.44391    -4.06372    -0.11707     0.18996    -0.14886
  external pressure =       -4.23 kB  Pullay stress =        0.00 kB
 VOLUME and BASIS-vectors are now :
 -----------------------------------------------------------------------------
  energy-cutoff  :      600.00
  volume of cell :      452.61
      direct lattice vectors                 reciprocal lattice vectors
     4.881756628 -0.006492115 -0.017130597     0.204815192  0.000207154 -0.008372493
    -0.008374303  9.193319121  0.022603862     0.000135267  0.108781351 -0.002678392
     0.411975049  0.247779350 10.084221756     0.000347627 -0.000243482  0.099156597
  length of vectors
     4.881791001  9.193350723 10.095674642     0.204986351  0.108814404  0.099157506

VASP's OUTCAR for polymorph F1, relaxed in r2SCAN+D4
  FREE ENERGIE OF THE ION-ELECTRON SYSTEM (eV)
  ---------------------------------------------------
  free  energy   TOTEN  =      -365.98245285 eV
  energy  without entropy=     -365.98245285  energy(sigma->0) =     -365.98245285
  Edisp (eV):   -1.47421
  in kB      -3.87054    -4.12438    -4.12586    -0.08130     0.14923    -0.11022
  external pressure =       -4.04 kB  Pullay stress =        0.00 kB
 VOLUME and BASIS-vectors are now :
 -----------------------------------------------------------------------------
  energy-cutoff  :      600.00
  volume of cell :      454.12
      direct lattice vectors                 reciprocal lattice vectors
     4.889054305 -0.006675618 -0.019568539     0.204505798  0.000227584 -0.008256486
    -0.008713642  9.193055615  0.037571238     0.000137135  0.108789539 -0.002850321
     0.407601723  0.264193603 10.103213413     0.000395590 -0.000404119  0.098973018
  length of vectors
     4.889098024  9.193136519 10.114883029     0.204672526  0.108826959  0.098974634

VASP's OUTCAR for polymorph F1, relaxed in r2SCAN+rVV10
  FREE ENERGIE OF THE ION-ELECTRON SYSTEM (eV)
  ---------------------------------------------------
  free  energy   TOTEN  =      -355.71174550 eV
  energy  without entropy=     -355.71174550  energy(sigma->0) =     -355.71174550
  in kB      -4.07432    -4.58603    -4.17027    -0.16241    -0.15377    -0.04767
  external pressure =       -4.28 kB  Pullay stress =        0.00 kB
 VOLUME and BASIS-vectors are now :
 -----------------------------------------------------------------------------
  energy-cutoff  :      600.00
  volume of cell :      443.40
      direct lattice vectors                 reciprocal lattice vectors
     4.851094407  0.013365877 -0.062997738     0.206221644  0.000539729  0.006474510
    -0.022071928  9.122916013 -0.057486138    -0.000279485  0.109624343  0.001736853
    -0.314296178 -0.159619201 10.024052050     0.001294430  0.000632068  0.099810707
  length of vectors
     4.851521855  9.123123829 10.030248246     0.206323962  0.109638458  0.099821102

VASP's OUTCAR for polymorph S13, relaxed in r2SCAN+D3(BJ)
  FREE ENERGIE OF THE ION-ELECTRON SYSTEM (eV)
  ---------------------------------------------------
  free  energy   TOTEN  =      -365.92063348 eV
  energy  without entropy=     -365.92063348  energy(sigma->0) =     -365.92063348
 Edisp (eV)   -1.47770
  in kB      -4.39911    -4.35351    -4.37562    -0.02216     0.07177    -0.00513
  external pressure =       -4.38 kB  Pullay stress =        0.00 kB
 VOLUME and BASIS-vectors are now :
 -----------------------------------------------------------------------------
  energy-cutoff  :      600.00
  volume of cell :      435.92
      direct lattice vectors                 reciprocal lattice vectors
     4.504187530 -0.003892775 -0.000670470     0.221978630 -0.042079470 -0.004202665
     1.767421465  9.323922865 -0.003792180     0.000090798  0.107228660 -0.012596511
     0.427508961  1.218739569 10.377685142     0.000014375  0.000036465  0.096355729
  length of vectors
     4.504189262  9.489959463 10.457745405     0.225970919  0.107966040  0.096355737

VASP's OUTCAR for polymorph S13, relaxed in r2SCAN+D4
  FREE ENERGIE OF THE ION-ELECTRON SYSTEM (eV)
  ---------------------------------------------------
  free  energy   TOTEN  =      -365.96919981 eV
  energy  without entropy=     -365.96919981  energy(sigma->0) =     -365.96919981
  Edisp (eV):   -1.52327
  in kB      -4.28004    -4.26012    -4.26125    -0.06866     0.07063    -0.02319
  external pressure =       -4.27 kB  Pullay stress =        0.00 kB
 VOLUME and BASIS-vectors are now :
 -----------------------------------------------------------------------------
  energy-cutoff  :      600.00
  volume of cell :      437.22
      direct lattice vectors                 reciprocal lattice vectors
     4.510577478 -0.002219605  0.001640322     0.221681941 -0.042128226 -0.004313980
     1.773402874  9.332096036 -0.003074169     0.000057300  0.107142028 -0.012584923
     0.433892334  1.219670236 10.385665791    -0.000034996  0.000038368  0.096283513
  length of vectors
     4.510578322  9.499104359 10.466036115     0.225690675  0.107878625  0.096283527

VASP's OUTCAR for polymorph S13, relaxed in r2SCAN+rVV10
  FREE ENERGIE OF THE ION-ELECTRON SYSTEM (eV)
  ---------------------------------------------------
  free  energy   TOTEN  =      -355.73429901 eV
  energy  without entropy=     -355.73429901  energy(sigma->0) =     -355.73429901
  in kB      -4.47541    -4.65008    -4.59525    -0.02809     0.02581    -0.03086
  external pressure =       -4.57 kB  Pullay stress =        0.00 kB
 VOLUME and BASIS-vectors are now :
 -----------------------------------------------------------------------------
  energy-cutoff  :      600.00
  volume of cell :      428.01
      direct lattice vectors                 reciprocal lattice vectors
     4.478816202  0.028862268 -0.005381501     0.223532617 -0.041086600 -0.004523739
     1.705748659  9.280215927 -0.000454414    -0.000710498  0.107886084 -0.012701582
     0.432253464  1.216590590 10.309431116     0.000116652 -0.000016692  0.096995641
  length of vectors
     4.478912431  9.435676253 10.389961773     0.227322247  0.108633522  0.096995713

VASP's OUTCAR for polymorph S16, relaxed in r2SCAN+D3(BJ)
  FREE ENERGIE OF THE ION-ELECTRON SYSTEM (eV)
  ---------------------------------------------------
  free  energy   TOTEN  =      -365.90896350 eV
  energy  without entropy=     -365.90896350  energy(sigma->0) =     -365.90896350
 Edisp (eV)   -1.47649
  in kB      -4.50331    -4.96154    -4.57546    -0.14784     0.09585     0.01996
  external pressure =       -4.68 kB  Pullay stress =        0.00 kB
 VOLUME and BASIS-vectors are now :
 -----------------------------------------------------------------------------
  energy-cutoff  :      600.00
  volume of cell :      436.22
      direct lattice vectors                 reciprocal lattice vectors
     4.493692476 -0.003859442  0.002384576     0.222498758 -0.043698763 -0.004045864
     1.830261967  9.318966492  0.000916747     0.000098476  0.107289869 -0.011927825
     0.416725749  1.157521332 10.415255651    -0.000050950  0.000000561  0.096014982
  length of vectors
     4.493694766  9.496999325 10.487662573     0.226785467  0.107950909  0.096014995

VASP's OUTCAR for polymorph S16, relaxed in r2SCAN+D4
  FREE ENERGIE OF THE ION-ELECTRON SYSTEM (eV)
  ---------------------------------------------------
  free  energy   TOTEN  =      -365.95811359 eV
  energy  without entropy=     -365.95811359  energy(sigma->0) =     -365.95811359
  Edisp (eV):   -1.52338
  in kB      -4.18656    -4.66284    -4.14982    -0.17876     0.12159     0.01211
  external pressure =       -4.33 kB  Pullay stress =        0.00 kB
 VOLUME and BASIS-vectors are now :
 -----------------------------------------------------------------------------
  energy-cutoff  :      600.00
  volume of cell :      437.27
      direct lattice vectors                 reciprocal lattice vectors
     4.498949557 -0.001658375  0.004970280     0.222262581 -0.043760728 -0.004167307
     1.836968674  9.329740993  0.003154017     0.000052697  0.107177772 -0.011939215
     0.423766708  1.160270583 10.417565355    -0.000106059 -0.000011571  0.095997321
  length of vectors
     4.498952609  9.508865907 10.490542120     0.226567921  0.107840727  0.095997381

VASP's OUTCAR for polymorph S16, relaxed in r2SCAN+rVV10
  FREE ENERGIE OF THE ION-ELECTRON SYSTEM (eV)
  ---------------------------------------------------
  free  energy   TOTEN  =      -355.72443554 eV
  energy  without entropy=     -355.72443554  energy(sigma->0) =     -355.72443554
  in kB      -4.21084    -4.07735    -4.42590     0.03000    -0.02766    -0.05153
  external pressure =       -4.24 kB  Pullay stress =        0.00 kB
 VOLUME and BASIS-vectors are now :
 -----------------------------------------------------------------------------
  energy-cutoff  :      600.00
  volume of cell :      427.89
      direct lattice vectors                 reciprocal lattice vectors
     4.467859653  0.023376014 -0.007372080     0.224039100 -0.043064625 -0.004262782
     1.779275931  9.257966433 -0.014890757    -0.000585651  0.108108117 -0.012136415
     0.420823690  1.164507749 10.352833411     0.000158692  0.000124829  0.096571423
  length of vectors
     4.467926886  9.427406168 10.426616446     0.228180305  0.108788788  0.096571634

VASP's OUTCAR for polymorph F3, relaxed in r2SCAN+D3(BJ)
  FREE ENERGIE OF THE ION-ELECTRON SYSTEM (eV)
  ---------------------------------------------------
  free  energy   TOTEN  =      -366.01302449 eV
  energy  without entropy=     -366.01302449  energy(sigma->0) =     -366.01302449
 Edisp (eV)   -1.51190
  in kB      -4.88892    -4.70225    -5.04154     0.12205     0.15214     0.09401
  external pressure =       -4.88 kB  Pullay stress =        0.00 kB
 VOLUME and BASIS-vectors are now :
 -----------------------------------------------------------------------------
  energy-cutoff  :      600.00
  volume of cell :      427.36
      direct lattice vectors                 reciprocal lattice vectors
     5.076366834  0.008517999 -0.000266491     0.197002500 -0.006834740 -0.004741409
     0.299510453  8.621038284  0.017243100    -0.000196496  0.116068312 -0.033086440
     0.331827213  2.785955716  9.771253124     0.000005720 -0.000205009  0.102399276
  length of vectors
     5.076373988  8.626256716 10.166073291     0.197178040  0.120692188  0.102399482

VASP's OUTCAR for polymorph F3, relaxed in r2SCAN+D4
  FREE ENERGIE OF THE ION-ELECTRON SYSTEM (eV)
  ---------------------------------------------------
  free  energy   TOTEN  =      -366.06609768 eV
  energy  without entropy=     -366.06609768  energy(sigma->0) =     -366.06609768
  Edisp (eV):   -1.56368
  in kB      -4.93368    -4.68345    -5.04890     0.13203     0.15506     0.08603
  external pressure =       -4.89 kB  Pullay stress =        0.00 kB
 VOLUME and BASIS-vectors are now :
 -----------------------------------------------------------------------------
  energy-cutoff  :      600.00
  volume of cell :      427.80
      direct lattice vectors                 reciprocal lattice vectors
     5.076420808  0.008622794 -0.000114855     0.197000687 -0.006834636 -0.004745496
     0.299690294  8.626356255  0.017109450    -0.000197779  0.115996264 -0.033071149
     0.332178414  2.787505082  9.775120883     0.000002661 -0.000203109  0.102358354
  length of vectors
     5.076428133  8.631577449 10.170226908     0.197176324  0.120618711  0.102358556

VASP's OUTCAR for polymorph S32, relaxed in r2SCAN+D3(BJ)
  FREE ENERGIE OF THE ION-ELECTRON SYSTEM (eV)
  ---------------------------------------------------
  free  energy   TOTEN  =      -365.82762015 eV
  energy  without entropy=     -365.82762015  energy(sigma->0) =     -365.82762015
 Edisp (eV)   -1.41616
  in kB      -3.38466    -3.27412    -3.34089     0.03250    -0.00997    -0.02687
  external pressure =       -3.33 kB  Pullay stress =        0.00 kB
 VOLUME and BASIS-vectors are now :
 -----------------------------------------------------------------------------
  energy-cutoff  :      600.00
  volume of cell :      455.82
      direct lattice vectors                 reciprocal lattice vectors
     4.998448869 -0.001992661 -0.004451122     0.200061956  0.000033554 -0.000136875
    -0.001505691  8.917939836 -0.014630628     0.000039087  0.112123190 -0.006301424
     0.006899063  0.574640392 10.224797014     0.000087148  0.000160451  0.097792376
  length of vectors
     4.998451248  8.917951965 10.240934193     0.200062006  0.112300130  0.097792547

VASP's OUTCAR for polymorph S32, relaxed in r2SCAN+D4
  FREE ENERGIE OF THE ION-ELECTRON SYSTEM (eV)
  ---------------------------------------------------
  free  energy   TOTEN  =      -365.88331367 eV
  energy  without entropy=     -365.88331367  energy(sigma->0) =     -365.88331367
  Edisp (eV):   -1.46861
  in kB      -3.75337    -3.73187    -3.67735     0.03370    -0.04035    -0.01842
  external pressure =       -3.72 kB  Pullay stress =        0.00 kB
 VOLUME and BASIS-vectors are now :
 -----------------------------------------------------------------------------
  energy-cutoff  :      600.00
  volume of cell :      457.15
      direct lattice vectors                 reciprocal lattice vectors
     5.001668948 -0.003048307 -0.005214792     0.199933200  0.000075614 -0.000106280
    -0.003382147  8.926389785 -0.011669725     0.000061671  0.112019121 -0.006330498
     0.005223718  0.578600843 10.238481207     0.000101903  0.000127717  0.097663467
  length of vectors
     5.001672595  8.926398053 10.254818557     0.199933242  0.112197872  0.097663604

VASP's OUTCAR for polymorph S32, relaxed in r2SCAN+rVV10
  FREE ENERGIE OF THE ION-ELECTRON SYSTEM (eV)
  ---------------------------------------------------
  free  energy   TOTEN  =      -355.59520764 eV
  energy  without entropy=     -355.59520764  energy(sigma->0) =     -355.59520764
  in kB      -4.04222    -4.28671    -3.94741    -0.05242     0.26055     0.02166
  external pressure =       -4.09 kB  Pullay stress =        0.00 kB
 VOLUME and BASIS-vectors are now :
 -----------------------------------------------------------------------------
  energy-cutoff  :      600.00
  volume of cell :      448.96
      direct lattice vectors                 reciprocal lattice vectors
     4.979296143  0.009492770  0.014887969     0.200828206  0.000340535  0.000917382
    -0.014544143  8.856545417 -0.103649650    -0.000230902  0.112971241  0.005193283
    -0.045735169 -0.468340676 10.185940495    -0.000295884  0.001149070  0.098226042
  length of vectors
     4.979327449  8.857163852 10.196804326     0.200830590  0.113090781  0.098233209

VASP's OUTCAR for polymorph S23, relaxed in r2SCAN+D3(BJ)
  FREE ENERGIE OF THE ION-ELECTRON SYSTEM (eV)
  ---------------------------------------------------
  free  energy   TOTEN  =      -365.85588626 eV
  energy  without entropy=     -365.85588626  energy(sigma->0) =     -365.85588626
 Edisp (eV)   -1.41314
  in kB      -4.80600    -4.55863    -4.78964    -0.04730    -0.04009    -0.04852
  external pressure =       -4.72 kB  Pullay stress =        0.00 kB
 VOLUME and BASIS-vectors are now :
 -----------------------------------------------------------------------------
  energy-cutoff  :      600.00
  volume of cell :      456.98
      direct lattice vectors                 reciprocal lattice vectors
     4.648026614 -0.004775351 -0.012824359     0.215122253 -0.000962148 -0.007910713
     0.043215400  9.627672829  0.004216144     0.000088937  0.103869683 -0.006443506
     0.378321822  0.633110646 10.211000974     0.000270143 -0.000044096  0.097926317
  length of vectors
     4.648046759  9.627770742 10.237602131     0.215269804  0.104069389  0.097926699

VASP's OUTCAR for polymorph S23, relaxed in r2SCAN+D4
  FREE ENERGIE OF THE ION-ELECTRON SYSTEM (eV)
  ---------------------------------------------------
  free  energy   TOTEN  =      -365.91017488 eV
  energy  without entropy=     -365.91017488  energy(sigma->0) =     -365.91017488
  Edisp (eV):   -1.46598
  in kB      -4.16754    -4.23054    -4.19403    -0.00241     0.07953    -0.07396
  external pressure =       -4.20 kB  Pullay stress =        0.00 kB
 VOLUME and BASIS-vectors are now :
 -----------------------------------------------------------------------------
  energy-cutoff  :      600.00
  volume of cell :      457.50
      direct lattice vectors                 reciprocal lattice vectors
     4.652568130 -0.003249132 -0.014644574     0.214909708 -0.001027723 -0.007825453
     0.046433508  9.628232444  0.010715706     0.000052035  0.103868221 -0.006513229
     0.374921589  0.640195213 10.212360815     0.000308127 -0.000110461  0.097916164
  length of vectors
     4.652592312  9.628350372 10.239273877     0.215054590  0.104072245  0.097916711

VASP's OUTCAR for polymorph S23, relaxed in r2SCAN+rVV10
  FREE ENERGIE OF THE ION-ELECTRON SYSTEM (eV)
  ---------------------------------------------------
  free  energy   TOTEN  =      -355.62330652 eV
  energy  without entropy=     -355.62330652  energy(sigma->0) =     -355.62330652
  in kB      -5.10004    -4.92736    -4.77800     0.19518     0.14578     0.03204
  external pressure =       -4.94 kB  Pullay stress =        0.00 kB
 VOLUME and BASIS-vectors are now :
 -----------------------------------------------------------------------------
  energy-cutoff  :      600.00
  volume of cell :      448.16
      direct lattice vectors                 reciprocal lattice vectors
     4.613171013  0.011121755  0.037129746     0.216826936 -0.000563828 -0.006826460
     0.028683929  9.569887290  0.120660233    -0.000210855  0.104559650 -0.005121978
     0.321181116  0.498368074 10.160423600    -0.000789858 -0.001239639  0.098506866
  length of vectors
     4.613333839  9.570690905 10.177707786     0.216935102  0.104685240  0.098517832

VASP's OUTCAR for polymorph S11, relaxed in r2SCAN+D3(BJ)
  FREE ENERGIE OF THE ION-ELECTRON SYSTEM (eV)
  ---------------------------------------------------
  free  energy   TOTEN  =      -365.88713458 eV
  energy  without entropy=     -365.88713458  energy(sigma->0) =     -365.88713458
 Edisp (eV)   -1.41671
  in kB      -3.97235    -4.01633    -3.86062     0.00767     0.03765     0.00482
  external pressure =       -3.95 kB  Pullay stress =        0.00 kB
 VOLUME and BASIS-vectors are now :
 -----------------------------------------------------------------------------
  energy-cutoff  :      600.00
  volume of cell :      456.12
      direct lattice vectors                 reciprocal lattice vectors
     4.911376108  0.000948218  0.018359854     0.203582114  0.000975555  0.007121306
    -0.044054580  9.001061382  0.026356288    -0.000024483  0.111095513  0.000811607
    -0.360494131 -0.075443242 10.316051555    -0.000362260 -0.000285572  0.096921565
  length of vectors
     4.911410516  9.001207778 10.322624056     0.203708963  0.111098480  0.096922663

VASP's OUTCAR for polymorph S11, relaxed in r2SCAN+D4
  FREE ENERGIE OF THE ION-ELECTRON SYSTEM (eV)
  ---------------------------------------------------
  free  energy   TOTEN  =      -365.93877967 eV
  energy  without entropy=     -365.93877967  energy(sigma->0) =     -365.93877967
  Edisp (eV):   -1.46537
  in kB      -4.11071    -4.29077    -4.09783    -0.03479     0.10782     0.04175
  external pressure =       -4.17 kB  Pullay stress =        0.00 kB
 VOLUME and BASIS-vectors are now :
 -----------------------------------------------------------------------------
  energy-cutoff  :      600.00
  volume of cell :      457.83
      direct lattice vectors                 reciprocal lattice vectors
     4.917698999  0.000852625  0.017427505     0.203321621  0.000972285  0.007151973
    -0.044288925  9.012872899  0.033811120    -0.000021785  0.110949608  0.000719175
    -0.362971928 -0.067016951 10.327947067    -0.000343016 -0.000364862  0.096810241
  length of vectors
     4.917729953  9.013045135 10.334540653     0.203449693  0.110951941  0.096811536

VASP's OUTCAR for polymorph S27, relaxed in r2SCAN+D3(BJ)
  FREE ENERGIE OF THE ION-ELECTRON SYSTEM (eV)
  ---------------------------------------------------
  free  energy   TOTEN  =      -365.88261479 eV
  energy  without entropy=     -365.88261479  energy(sigma->0) =     -365.88261479
 Edisp (eV)   -1.47443
  in kB      -4.48041    -4.41909    -4.53276    -0.05238     0.05877     0.02666
  external pressure =       -4.48 kB  Pullay stress =        0.00 kB
 VOLUME and BASIS-vectors are now :
 -----------------------------------------------------------------------------
  energy-cutoff  :      600.00
  volume of cell :      436.74
      direct lattice vectors                 reciprocal lattice vectors
     4.479401218 -0.003371828  0.000080683     0.223209933 -0.045653587 -0.009700162
     1.903361065  9.306434746 -0.002373962     0.000081066  0.107433171 -0.010914000
     0.672744372  1.063601145 10.474672797    -0.000001701  0.000024700  0.095465977
  length of vectors
     4.479402488  9.499079779 10.550004862     0.228037316  0.107986148  0.095465980

VASP's OUTCAR for polymorph S27, relaxed in r2SCAN+D4
  FREE ENERGIE OF THE ION-ELECTRON SYSTEM (eV)
  ---------------------------------------------------
  free  energy   TOTEN  =      -365.93219529 eV
  energy  without entropy=     -365.93219529  energy(sigma->0) =     -365.93219529
  Edisp (eV):   -1.52158
  in kB      -4.28746    -4.24056    -4.10136    -0.00816     0.04390     0.00012
  external pressure =       -4.21 kB  Pullay stress =        0.00 kB
 VOLUME and BASIS-vectors are now :
 -----------------------------------------------------------------------------
  energy-cutoff  :      600.00
  volume of cell :      437.93
      direct lattice vectors                 reciprocal lattice vectors
     4.485390367 -0.002687691  0.004182104     0.222927907 -0.045664519 -0.009903834
     1.907336873  9.311842046 -0.002238513     0.000074489  0.107372263 -0.010886407
     0.683393823  1.062475134 10.483832680    -0.000088912  0.000041142  0.095386590
  length of vectors
     4.485393122  9.505174446 10.559669890     0.227772224  0.107922761  0.095386640

VASP's OUTCAR for polymorph S27, relaxed in r2SCAN+rVV10
  FREE ENERGIE OF THE ION-ELECTRON SYSTEM (eV)
  ---------------------------------------------------
  free  energy   TOTEN  =      -355.69538332 eV
  energy  without entropy=     -355.69538332  energy(sigma->0) =     -355.69538332
  in kB      -4.45421    -4.71155    -4.59095    -0.01228    -0.05267     0.01793
  external pressure =       -4.59 kB  Pullay stress =        0.00 kB
 VOLUME and BASIS-vectors are now :
 -----------------------------------------------------------------------------
  energy-cutoff  :      600.00
  volume of cell :      429.00
      direct lattice vectors                 reciprocal lattice vectors
     4.453475587  0.025555926  0.004690147     0.224810820 -0.044822990 -0.009382642
     1.846235345  9.264730061 -0.023364928    -0.000608007  0.108028872 -0.011306982
     0.652253334  1.092932515 10.406993966    -0.000102681  0.000262738  0.096068069
  length of vectors
     4.453551382  9.446922989 10.484534291     0.229427634  0.108620692  0.096068484

VASP's OUTCAR for polymorph S25, relaxed in r2SCAN+D3(BJ)
  FREE ENERGIE OF THE ION-ELECTRON SYSTEM (eV)
  ---------------------------------------------------
  free  energy   TOTEN  =      -365.89083031 eV
  energy  without entropy=     -365.89083031  energy(sigma->0) =     -365.89083031
 Edisp (eV)   -1.47306
  in kB      -4.64467    -4.43837    -4.59052    -0.02659     0.10216     0.07762
  external pressure =       -4.56 kB  Pullay stress =        0.00 kB
 VOLUME and BASIS-vectors are now :
 -----------------------------------------------------------------------------
  energy-cutoff  :      600.00
  volume of cell :      437.05
      direct lattice vectors                 reciprocal lattice vectors
     4.485941435 -0.004081429  0.003985854     0.222885856 -0.046998414 -0.011218978
     1.961492980  9.301278420  0.003896190     0.000106701  0.107493797 -0.010017460
     0.732841564  0.975309472 10.473504498    -0.000084862 -0.000022102  0.095487021
  length of vectors
     4.485945062  9.505853467 10.544315141     0.228063196  0.107959610  0.095487062

VASP's OUTCAR for polymorph S25, relaxed in r2SCAN+D4
  FREE ENERGIE OF THE ION-ELECTRON SYSTEM (eV)
  ---------------------------------------------------
  free  energy   TOTEN  =      -365.94127034 eV
  energy  without entropy=     -365.94127034  energy(sigma->0) =     -365.94127034
  Edisp (eV):   -1.51995
  in kB      -4.34965    -4.25181    -4.21095    -0.04568    -0.00950     0.11708
  external pressure =       -4.27 kB  Pullay stress =        0.00 kB
 VOLUME and BASIS-vectors are now :
 -----------------------------------------------------------------------------
  energy-cutoff  :      600.00
  volume of cell :      438.38
      direct lattice vectors                 reciprocal lattice vectors
     4.491382645 -0.004693358  0.008251391     0.222620536 -0.046919534 -0.011418678
     1.962614088  9.310544077  0.006288490     0.000130614  0.107384341 -0.010015649
     0.743540297  0.976792820 10.482533089    -0.000175315 -0.000027487  0.095411786
  length of vectors
     4.491392677  9.515152370 10.554168672     0.227797568  0.107850484  0.095411951

VASP's OUTCAR for polymorph F2, relaxed in r2SCAN+D3(BJ)
  FREE ENERGIE OF THE ION-ELECTRON SYSTEM (eV)
  ---------------------------------------------------
  free  energy   TOTEN  =      -365.96452307 eV
  energy  without entropy=     -365.96452307  energy(sigma->0) =     -365.96452307
 Edisp (eV)   -1.49918
  in kB      -5.13588    -5.09867    -4.81361     0.18281    -0.00479     0.04957
  external pressure =       -5.02 kB  Pullay stress =        0.00 kB
 VOLUME and BASIS-vectors are now :
 -----------------------------------------------------------------------------
  energy-cutoff  :      600.00
  volume of cell :      430.52
      direct lattice vectors                 reciprocal lattice vectors
     6.380074667  0.003820456 -0.003228934     0.156751429  0.002679653  0.029748439
    -0.125316395  7.405342216 -0.006730524    -0.000059117  0.135075740  0.043011151
    -1.680320054 -2.903321495  9.115519033     0.000055481  0.000100684  0.109745319
  length of vectors
     6.380076628  7.406405527  9.713158005     0.159571804  0.141758309  0.109745379

VASP's OUTCAR for polymorph F2, relaxed in r2SCAN+D4
  FREE ENERGIE OF THE ION-ELECTRON SYSTEM (eV)
  ---------------------------------------------------
  free  energy   TOTEN  =      -366.01234440 eV
  energy  without entropy=     -366.01234440  energy(sigma->0) =     -366.01234440
  Edisp (eV):   -1.55015
  in kB      -5.73069    -5.84689    -5.39547     0.16262    -0.04549     0.01344
  external pressure =       -5.66 kB  Pullay stress =        0.00 kB
 VOLUME and BASIS-vectors are now :
 -----------------------------------------------------------------------------
  energy-cutoff  :      600.00
  volume of cell :      430.72
      direct lattice vectors                 reciprocal lattice vectors
     6.382058284  0.003406492  0.000145044     0.156687154  0.002685757  0.029636403
    -0.125835873  7.399319989 -0.005260682    -0.000073128  0.135176841  0.042941630
    -1.675837698 -2.898959095  9.122839043    -0.000002533  0.000077907  0.109639291
  length of vectors
     6.382059195  7.400391789  9.717951843     0.159487912  0.141833590  0.109639319
